# Excerpts of the magnetic runs: Sr3V5F26 (part 2 of 4)

These runs are our DFT code's, and start from VASP's structure. Unless another functional is named they are based on r²SCAN, with a Hubbard U where the polymorph has one.

The nominal charges in Sr3V5F26 are Sr +2, V +4 and F -1.

Our DFT code, HSE06, polymorph S4, the lowest order, run in supercell 100/010/002
Crystal: 68 atoms, lattice volume = 969.395 Å³
Magnetization: 10.0000 μB (282.0000 up, 272.0000 down)
Absolute magnetization: 11.4495 μB (∫|ρ↑−ρ↓|, with the PAW one-centre terms)
E sigma→0 (E₀):  -92493.163765 eV

Our DFT code, HSE06, polymorph S4, a rival (uuuuuddddd in 100/010/002), run in supercell 100/010/002
Crystal: 68 atoms, lattice volume = 969.395 Å³
Magnetization: 0.0000 μB (277.0000 up, 277.0000 down)
Absolute magnetization: 11.4480 μB (∫|ρ↑−ρ↓|, with the PAW one-centre terms)
E sigma→0 (E₀):  -92493.163612 eV

That rival above the lowest order, polymorph S4. It is the closest among the orders that fit one supercell with the lowest, kept their moments before the hybrid and differ from it in the fitted pairs' alignments. The hybrid's difference is rounded to a hundredth of a meV
functional  meV a primitive cell
r²SCAN+U    0.179
HSE06       0.080

Classical Monte Carlo on the fitted couplings, without anisotropy, polymorph S4. Those that aren't determined keep the damped fit's own values. The order parameter m is the root of the spins' share in their strongest wavevector, and the other columns are the largest cell's. χ is from the net moment's mean square with nothing subtracted, so in a cell with a net moment it grows with the cell
T (K)  m, 480 spins  m, 960 spins  m, 3840 spins  C (k_B a spin)  χ (μB/T a spin)  net moment / saturation  wavevector
0.348  0.886         0.878         0.876          1.05            1.18e+03         0.875                    0 0 0
0.462  0.842         0.837         0.830          1.05            800              0.830                    0 0 0
0.613  0.784         0.770         0.764          1.18            511              0.764                    0 0 0
0.813  0.675         0.669         0.652          1.27            280              0.651                    0 0 0
1.08   0.456         0.442         0.366          1.62            67.5             0.365                    0 0 0
1.43   0.259         0.200         0.116          1.03            1.46             0.058                    0 0.125 0
1.9    0.221         0.166         0.093          0.63            0.573            0.041                    0.083 0 0
2.35   0.211         0.154         0.084          0.66            0.282            0.032                    0 0 0.125

Peaks in that Monte Carlo, polymorph S4
spins  peak of m's variance (K)  maximum of smoothed C (K)  its height (k_B a spin)
480    1.1                       1.01                       1.40
960    1.14                      1.01                       1.39
3840   1.1                       1.08                       1.47
peak of m's variance for 8 sets of couplings drawn from the fit's errors, each cooled through half as many temperatures, 480 spins (K): 1.18, 1.03, 0.8, 1.46, 1.15, 0.85, 1.03, 1.15
their standard deviation (K): 0.21
m at the lowest temperature (0.0907 K), from the smallest cell to the largest: 0.972, 0.971, 0.969
the largest cell's strongest wavevector at the 36 temperatures below the peak: 0 0 0 at 36
its highest m there: 0.969

The lowest order after its own relaxation in r²SCAN+U+D4, polymorph S4
state         atoms  volume (Å³ an atom)  space group  E (eV)        gap (eV)  moments (μB)
lowest order  34     14.256               P1           -46328.84752  3.368     V +0.78,+0.80,+0.78,+0.80,+0.79


Our DFT code, the lowest of the runs with spin–orbit coupling, polymorph S4. Fully relativistic potentials give this energy a zero of its own.
  R²SCAN+U gives a shell that isn't half full too little orbital moment, in an f shell by several times, so its orbital and total
  moments here are unreliable
Magnetization: |M| = 4.9981 μB,  M = (-2.9254, +4.0525, -0.0000) μB
E sigma→0 (E₀):  -46308.857541 eV
--- Hubbard shell moments (per corrected site; Tr N in electrons; μ in μ_B) ---
  shell 0 (V): Tr N=2.7782  μ_S=(-0.5949, +0.8242, +0.0000)  μ_L=(+0.0111, -0.0196, +0.0007)  μ=(-0.5838, +0.8046, +0.0007)
  shell 1 (V): Tr N=2.7563  μ_S=(-0.5926, +0.8208, -0.0000)  μ_L=(+0.0141, -0.0197, -0.0006)  μ=(-0.5785, +0.8010, -0.0007)
  shell 2 (V): Tr N=2.7689  μ_S=(-0.5945, +0.8234, +0.0000)  μ_L=(+0.0180, -0.0145, +0.0015)  μ=(-0.5765, +0.8089, +0.0016)
  shell 3 (V): Tr N=2.7653  μ_S=(-0.5906, +0.8181, -0.0000)  μ_L=(+0.0138, -0.0190, +0.0007)  μ=(-0.5768, +0.7992, +0.0006)
  shell 4 (V): Tr N=2.8007  μ_S=(-0.6136, +0.8500, -0.0000)  μ_L=(+0.0128, -0.0166, -0.0002)  μ=(-0.6007, +0.8334, -0.0002)



Our DFT code, high-frequency dielectric tensor by linear response in HSE06, polymorph S4, and the hybrid's share of exact exchange
  2.287   -0.016   -0.000
 -0.016    2.312    0.003
 -0.000    0.003    2.320
3 / trace = 3 / 6.919 = 0.434

On the structure relaxed in r2SCAN+EpsX+D4, polymorph S4 (34 atoms, P1, 13.853 Å³ an atom). The gaps are between the points of a coarse k-mesh, and so are upper limits
method and order              E (eV)        gap (eV)  net moment (μB)  moments (μB)
r2SCAN+EpsX+D4, lowest order  -46314.979    7.554     5.0              V +0.75,+0.77,+0.75,+0.77,+0.76
HSE06+D4, lowest order        -46249.51645  3.319     5.0              V +0.73,+0.75,+0.73,+0.75,+0.74

The lowest order's own cell after that relaxation, and its moments over 0.3 μB, polymorph S4
a =   5.6589   0.0086   0.0083  (Å; length 5.659)
b =  -2.1966   8.4319  -0.0107  (Å; length 8.713)
c =  -0.8611  -3.7162   9.8693  (Å; length 10.581)
element  fractional position   moment (μB)
V        0.9194 0.4456 0.7543  +0.75
V        0.1132 0.0611 0.7279  +0.77
V        0.9430 0.8291 0.1742  +0.75
V        0.7359 0.1958 0.1715  +0.77
V        0.6468 0.7094 0.4497  +0.76

Starting structure, polymorph S7 (state S5), as r²SCAN+rVV10 relaxed it
atoms  volume (Å³ an atom)
34     13.508

Our DFT code, linear response in r²SCAN+U, polymorph S7, in a first state, with U in = V 4.0 eV, cell repeated 2×1×1
Crystal: 68 atoms, lattice volume = 918.557 Å³
V (atom 26 and its equivalents): n₀ = 2.8240, χ₀ = -0.3007 eV⁻¹, χ = -0.1197 eV⁻¹, U = 5.028 eV
V (atom 27 and its equivalents): n₀ = 2.8075, χ₀ = -0.3026 eV⁻¹, χ = -0.1196 eV⁻¹, U = 5.058 eV
V (atom 28 and its equivalents): n₀ = 2.8228, χ₀ = -0.3048 eV⁻¹, χ = -0.1190 eV⁻¹, U = 5.124 eV
V (atom 29 and its equivalents): n₀ = 2.8187, χ₀ = -0.2992 eV⁻¹, χ = -0.1202 eV⁻¹, U = 4.976 eV
V (atom 30 and its equivalents): n₀ = 2.8303, χ₀ = -0.3066 eV⁻¹, χ = -0.1195 eV⁻¹, U = 5.109 eV

Our DFT code, linear response in r²SCAN+U, polymorph S7, in the lowest state of the search below, with U in = V 5.06 eV, cell repeated 2×1×1
Crystal: 68 atoms, lattice volume = 918.557 Å³
V (atom 26 and its equivalents): n₀ = 2.7860, χ₀ = -0.2922 eV⁻¹, χ = -0.1184 eV⁻¹, U = 5.026 eV
V (atom 27 and its equivalents): n₀ = 2.7693, χ₀ = -0.2937 eV⁻¹, χ = -0.1182 eV⁻¹, U = 5.053 eV
V (atom 28 and its equivalents): n₀ = 2.7854, χ₀ = -0.2965 eV⁻¹, χ = -0.1177 eV⁻¹, U = 5.122 eV
V (atom 29 and its equivalents): n₀ = 2.7803, χ₀ = -0.2903 eV⁻¹, χ = -0.1188 eV⁻¹, U = 4.973 eV
V (atom 30 and its equivalents): n₀ = 2.7920, χ₀ = -0.2977 eV⁻¹, χ = -0.1181 eV⁻¹, U = 5.107 eV

U by element, polymorph S7. The U used comes from the state before the last search, as the mean over that element's sites, and the last column is how far it moves when recalculated in that search's lowest state
element  U used (eV)  from             change (eV)
V        5.06         linear response  0.0

Occupation-matrix control in r²SCAN+U, polymorph S7, V with 1 electrons: 5 of 5 starts converged, and the lowest 5 end within 1 meV an ion of each other
above lowest (eV an ion)  gap (eV)  moments (μB)
0.0000                    3.33      V |m| 0.77 to 0.79

Our DFT code, U-ramping in r²SCAN+U, polymorph S7 (some columns)
ramp step   1: up U = 0.0000 eV  F+E_penalty+E_count = -46345.97650057 eV  (n_scf = 40, accepted)
ramp step   2: up U = 0.2500 eV  F+E_penalty+E_count = -46345.01783928 eV  (n_scf = 16, accepted)
ramp step   3: up U = 0.5000 eV  F+E_penalty+E_count = -46344.06345023 eV  (n_scf = 16, accepted)
ramp step   4: up U = 1.0000 eV  F+E_penalty+E_count = -46342.16680553 eV  (n_scf = 19, accepted)
ramp step   5: up U = 1.5000 eV  F+E_penalty+E_count = -46340.28572677 eV  (n_scf = 20, accepted)
ramp step   6: up U = 2.2500 eV  F+E_penalty+E_count = -46337.49260637 eV  (n_scf = 23, accepted)
ramp step   7: up U = 3.0000 eV  F+E_penalty+E_count = -46334.73349878 eV  (n_scf = 23, accepted)
ramp step   8: up U = 3.7500 eV  F+E_penalty+E_count = -46332.00864185 eV  (n_scf = 23, accepted)
ramp step   9: up U = 4.5000 eV  F+E_penalty+E_count = -46329.31851966 eV  (n_scf = 23, accepted)
ramp step  10: up U = 5.0600 eV  F+E_penalty+E_count = -46327.33290957 eV  (n_scf = 23, accepted)

The routes to the ground state at that U, polymorph S7. Each is named for its start, which the run is free to leave. The fillings tried have the nominal charge's count of electrons, or one within an electron of it. Where none of them beat the state that the search began with, an element's lowest filling is that state's
route                          E (eV)        gap (eV)  moments (μB)
lowest of all                  -46327.33291  3.327     V +0.78,+0.79,+0.77,+0.79,+0.78
each element's lowest filling  -46327.33291  3.328     V +0.78,+0.79,+0.77,+0.79,+0.78
Our code's search              -46327.33291  3.328     V +0.78,+0.79,+0.77,+0.79,+0.78
U-ramping                      -46327.33291  3.327     V +0.78,+0.79,+0.77,+0.79,+0.78

The state that goes on, after relaxation of the cell and atoms in r²SCAN+U+D4, polymorph S7
state      atoms  volume (Å³ an atom)  space group  E (eV)        gap (eV)  moments (μB)
filling 1  34     13.884               P1           -46328.85097  3.307     V +0.79,+0.79,+0.78,+0.79,+0.78

The primitive cell to which the supercells and wavevectors below refer, and its spins, polymorph S7
a =   5.4227   0.0049  -0.0017  (Å; length 5.423)
b =  -2.1953   8.8352  -0.0326  (Å; length 9.104)
c =  -0.2859  -3.3794   9.8636  (Å; length 10.430)
element  fractional position   moment (μB)
V        0.9742 0.4421 0.7700  +0.79
V        0.1446 0.0589 0.7125  +0.80
V        0.0309 0.8187 0.1621  +0.78
V        0.8282 0.1908 0.1681  +0.79
V        0.6654 0.7046 0.4465  +0.78

Collinear spin orders in r²SCAN+U, polymorph S7: the lowest 14 of 36, each against parallel spins in its own supercell (rows of the matrix on the primitive cell)
supercell    spins       above parallel (meV a primitive cell)  gap (eV)
100/010/002  uuududddud  -0.670                                 3.32
100/011/002  uuddddduuu  -0.626                                 3.32
100/010/001  uuudu       -0.560                                 3.32
101/011/002  ududdduduu  -0.463                                 3.35
110/020/001  uuduuddudd  -0.232                                 3.35
200/010/001  uuuudddddu  -0.213                                 3.35
100/011/002  uduuududdd  -0.129                                 3.33
100/020/001  uduuududdd  -0.061                                 3.32
101/011/002  uuduuddudd  -0.052                                 3.35
100/010/002  uddudduudu  -0.013                                 3.32
100/010/001  uddud       0.058                                  3.32
100/010/001  uuduu       0.085                                  3.33
100/011/002  uududddudu  0.262                                  3.31
110/020/001  uduudduddu  0.493                                  3.34

The order that is called the lowest from here on, polymorph S7
uuududddud in 100/010/002


Our DFT code, HSE06, polymorph S7, the lowest order, run in supercell 100/010/002
Crystal: 68 atoms, lattice volume = 944.114 Å³
Magnetization: 0.0000 μB (277.0000 up, 277.0000 down)
Absolute magnetization: 11.4846 μB (∫|ρ↑−ρ↓|, with the PAW one-centre terms)
E sigma→0 (E₀):  -92492.809441 eV

Our DFT code, HSE06, polymorph S7, a rival (uuudu in 100/010/001), run in supercell 100/010/002
Crystal: 68 atoms, lattice volume = 944.114 Å³
Magnetization: 6.0000 μB (280.0000 up, 274.0000 down)
Absolute magnetization: 11.4865 μB (∫|ρ↑−ρ↓|, with the PAW one-centre terms)
E sigma→0 (E₀):  -92492.809311 eV

That rival above the lowest order, polymorph S7. It is the closest among the orders that fit one supercell with the lowest, kept their moments before the hybrid and differ from it in the fitted pairs' alignments. The hybrid's difference is rounded to a hundredth of a meV
functional  meV a primitive cell
r²SCAN+U    0.109
HSE06       0.060
other orders that lie below that rival in r²SCAN+U and weren't run in HSE06: 1, the nearest within 0.044 meV of the lowest

Classical Monte Carlo on the fitted couplings, without anisotropy, polymorph S7. Those that aren't determined keep the damped fit's own values. The order parameter m is the root of the spins' share in their strongest wavevector, and the other columns are the largest cell's. χ is from the net moment's mean square with nothing subtracted, so in a cell with a net moment it grows with the cell
T (K)  m, 480 spins  m, 1200 spins  m, 4480 spins  C (k_B a spin)  χ (μB/T a spin)  net moment / saturation  wavevector
0.101  0.886         0.894          0.750          0.88            0.358            0.007                    0.071 0.5 0.125
0.135  0.797         0.853          0.759          1.17            0.362            0.008                    0.071 0.5 0.125
0.179  0.750         0.794          0.725          0.91            0.378            0.010                    0.071 0.5 0.125
0.237  0.544         0.710          0.657          1.01            0.46             0.012                    0.071 0.5 0.125
0.315  0.418         0.455          0.344          1.15            0.52             0.015                    0.071 0.5 0.125
0.417  0.311         0.219          0.139          1.07            0.67             0.020                    0.071 0.5 0.125
0.554  0.247         0.178          0.105          0.69            0.536            0.020                    0.071 0.5 0.125
0.735  0.227         0.156          0.089          0.68            0.542            0.024                    0.071 0.625 0

Peaks in that Monte Carlo, polymorph S7
spins  peak of m's variance (K)  maximum of smoothed C (K)  its height (k_B a spin)
480    0.24                      0.221                      1.27
1200   0.32                      0.315                      1.48
4480   0.33                      0.293                      1.33
peak of m's variance for 8 sets of couplings drawn from the fit's errors, each cooled through half as many temperatures, 480 spins (K): 0.43, 0.24, 0.34, 0.65, 0.78, 0.52, 0.53, 1.17
their standard deviation (K): 0.29
m at the lowest temperature (0.088 K), from the smallest cell to the largest: 0.891, 0.909, 0.731
the largest cell's strongest wavevector at the 19 temperatures below the peak: 0.071 0.5 0.125 at 19
its highest m there: 0.794

The lowest order after its own relaxation in r²SCAN+U+D4, polymorph S7. A supercell has its own k-mesh, so this energy doesn't compare with the primitive cell's
state         atoms  volume (Å³ an atom)  space group  E (eV)        gap (eV)  moments (μB)
lowest order  68     13.883               P1           -92657.70396  3.342     V |m| 0.77 to 0.79


Our DFT code, the lowest of the runs with spin–orbit coupling, polymorph S7. Fully relativistic potentials give this energy a zero of its own.
  R²SCAN+U gives a shell that isn't half full too little orbital moment, in an f shell by several times, so its orbital and total
  moments here are unreliable
Magnetization: |M| = 0.0000 μB,  M = (+0.0000, +0.0000, +0.0000) μB
E sigma→0 (E₀):  -92617.689188 eV
--- Hubbard shell moments (per corrected site; Tr N in electrons; μ in μ_B) ---
  shell 0 (V): Tr N=2.7763  μ_S=(-0.5781, +0.8336, +0.0884)  μ_L=(+0.0092, -0.0175, +0.0026)  μ=(-0.5688, +0.8161, +0.0910)
  shell 1 (V): Tr N=2.7588  μ_S=(-0.5771, +0.8319, +0.0883)  μ_L=(+0.0130, -0.0211, -0.0015)  μ=(-0.5641, +0.8108, +0.0867)
  shell 2 (V): Tr N=2.7749  μ_S=(-0.5816, +0.8386, +0.0890)  μ_L=(+0.0127, -0.0170, -0.0048)  μ=(-0.5690, +0.8217, +0.0842)
  shell 3 (V): Tr N=2.7683  μ_S=(+0.5698, -0.8213, -0.0872)  μ_L=(-0.0139, +0.0211, +0.0023)  μ=(+0.5559, -0.8002, -0.0849)
  shell 4 (V): Tr N=2.7843  μ_S=(-0.5914, +0.8526, +0.0905)  μ_L=(+0.0114, -0.0178, -0.0012)  μ=(-0.5800, +0.8348, +0.0893)
  (the other shells' lines are left out)



Our DFT code, high-frequency dielectric tensor by linear response in HSE06, polymorph S7, and the hybrid's share of exact exchange
  2.313   -0.001   -0.005
 -0.001    2.365   -0.000
 -0.005   -0.000    2.372
3 / trace = 3 / 7.050 = 0.426

On the structure relaxed in r2SCAN+EpsX+D4, polymorph S7 (68 atoms, P1, 13.566 Å³ an atom). The gaps are between the points of a coarse k-mesh, and so are upper limits
method and order                E (eV)        gap (eV)  net moment (μB)  moments (μB)
r2SCAN+EpsX+D4, lowest order    -92630.96014  7.424     0.0              V |m| 0.75 to 0.77
r2SCAN+EpsX+D4, parallel spins  -92630.95491  7.374     10.0             V |m| 0.75 to 0.77
HSE06+D4, lowest order          -92498.79012  3.327     0.0              V |m| 0.72 to 0.75

The lowest order's own cell after that relaxation, and its moments over 0.3 μB, polymorph S7
a =   5.4097   0.0095   0.0113  (Å; length 5.410)
b =  -2.1825   8.7222  -0.0521  (Å; length 8.991)
c =   2.6982   2.0253  19.5373  (Å; length 19.826)
element  fractional position   moment (μB)
V        0.5869 0.0574 0.3841  +0.76
V        0.7854 0.7015 0.3563  +0.77
V        0.9498 0.7362 0.0814  +0.75
V        0.7454 0.1066 0.0848  -0.77
V        0.4470 0.4828 0.2232  +0.75
V        0.0869 0.5574 0.8841  -0.76
V        0.2854 0.2015 0.8562  -0.77
V        0.4498 0.2362 0.5814  -0.75
V        0.2454 0.6066 0.5848  +0.77
V        0.9470 0.9828 0.7232  -0.75

Starting structure, polymorph S10 (state S11), as r²SCAN+rVV10 relaxed it
atoms  volume (Å³ an atom)
34     13.548

Our DFT code, linear response in r²SCAN+U, polymorph S10, in a first state, with U in = V 4.0 eV, cell repeated 2×1×1
Crystal: 68 atoms, lattice volume = 921.296 Å³
V (atom 26 and its equivalents): n₀ = 2.8228, χ₀ = -0.3014 eV⁻¹, χ = -0.1200 eV⁻¹, U = 5.014 eV
V (atom 27 and its equivalents): n₀ = 2.8260, χ₀ = -0.3042 eV⁻¹, χ = -0.1194 eV⁻¹, U = 5.086 eV
V (atom 30 and its equivalents): n₀ = 2.8268, χ₀ = -0.3036 eV⁻¹, χ = -0.1188 eV⁻¹, U = 5.126 eV

Our DFT code, linear response in r²SCAN+U, polymorph S10, in the lowest state of the search below, with U in = V 5.07 eV, cell repeated 2×1×1
Crystal: 68 atoms, lattice volume = 921.296 Å³
V (atom 26 and its equivalents): n₀ = 2.7842, χ₀ = -0.2926 eV⁻¹, χ = -0.1187 eV⁻¹, U = 5.010 eV
V (atom 27 and its equivalents): n₀ = 2.7878, χ₀ = -0.2956 eV⁻¹, χ = -0.1181 eV⁻¹, U = 5.083 eV
V (atom 30 and its equivalents): n₀ = 2.7886, χ₀ = -0.2948 eV⁻¹, χ = -0.1175 eV⁻¹, U = 5.121 eV

U by element, polymorph S10. The U used comes from the state before the last search, as the mean over that element's sites, and the last column is how far it moves when recalculated in that search's lowest state
element  U used (eV)  from             change (eV)
V        5.07         linear response  -0.01

Occupation-matrix control in r²SCAN+U, polymorph S10, V with 1 electrons: 5 of 5 starts converged (the shell has 5 high-spin fillings), and the lowest 5 are listed
start            above lowest (eV an ion)  gap (eV)  moments (μB)
↑ xy, ↓ none     0.0000                    2.80      V |m| 0.78 to 0.79
↑ xz, ↓ none     0.0000                    2.80      V |m| 0.78 to 0.79
↑ yz, ↓ none     0.0000                    2.80      V |m| 0.78 to 0.79
↑ z2, ↓ none     0.0000                    2.81      V |m| 0.78 to 0.79
↑ x2-y2, ↓ none  2.1621                    0.37      V |m| 0.77 to 0.78

Our DFT code, U-ramping in r²SCAN+U, polymorph S10 (some columns)
ramp step   1: up U = 0.0000 eV  F+E_penalty+E_count = -46345.96983912 eV  (n_scf = 29, accepted)
ramp step   2: up U = 0.2500 eV  F+E_penalty+E_count = -46345.01096877 eV  (n_scf = 14, accepted)
ramp step   3: up U = 0.5000 eV  F+E_penalty+E_count = -46344.05639598 eV  (n_scf = 14, accepted)
ramp step   4: up U = 1.0000 eV  F+E_penalty+E_count = -46342.15908116 eV  (n_scf = 17, accepted)
ramp step   5: up U = 1.5000 eV  F+E_penalty+E_count = -46340.27689090 eV  (n_scf = 18, accepted)
ramp step   6: up U = 2.2500 eV  F+E_penalty+E_count = -46337.48148524 eV  (n_scf = 20, accepted)
ramp step   7: up U = 3.0000 eV  F+E_penalty+E_count = -46334.71960348 eV  (n_scf = 21, accepted)
ramp step   8: up U = 3.7500 eV  F+E_penalty+E_count = -46331.99166775 eV  (n_scf = 21, accepted)
ramp step   9: up U = 4.5000 eV  F+E_penalty+E_count = -46329.29827775 eV  (n_scf = 21, accepted)
ramp step  10: up U = 5.0700 eV  F+E_penalty+E_count = -46327.27483124 eV  (n_scf = 20, accepted)

The routes to the ground state at that U, polymorph S10. Each is named for its start, which the run is free to leave. The fillings tried have the nominal charge's count of electrons, or one within an electron of it. Where none of them beat the state that the search began with, an element's lowest filling is that state's
route                          E (eV)        gap (eV)  moments (μB)
lowest of all                  -46327.27483  2.804     V +0.78,+0.78,+0.78,+0.78,+0.79
each element's lowest filling  -46327.27483  2.804     V +0.78,+0.78,+0.78,+0.78,+0.79
Our code's search              -46327.27482  2.804     V +0.78,+0.78,+0.78,+0.78,+0.79
U-ramping                      -46327.27483  2.804     V +0.78,+0.78,+0.78,+0.78,+0.79

The state that goes on, after relaxation of the cell and atoms in r²SCAN+U+D4, polymorph S10
state      atoms  volume (Å³ an atom)  space group  E (eV)        gap (eV)  moments (μB)
filling 1  34     13.828               P-1          -46328.80777  2.864     V +0.79,+0.79,+0.79,+0.79,+0.79

The primitive cell to which the supercells and wavevectors below refer, and its spins, polymorph S10
a =   5.1272  -0.0619  -0.0597  (Å; length 5.128)
b =  -1.8431   9.3819  -0.1114  (Å; length 9.562)
c =  -0.3468  -3.7057   9.8539  (Å; length 10.533)
element  fractional position   moment (μB)
V        0.5598 0.4994 0.7170  +0.79
V        0.2751 0.8659 0.2713  +0.79
V        0.7257 0.1345 0.7283  +0.79
V        0.4409 0.5009 0.2825  +0.79
V        0.5003 0.0002 0.9998  +0.79

Collinear spin orders in r²SCAN+U, polymorph S10: the lowest 14 of 33, each against parallel spins in its own supercell (rows of the matrix on the primitive cell)
supercell    spins       above parallel (meV a primitive cell)  gap (eV)
100/010/002  ududdduduu  0.153                                  2.89
200/010/001  uuuuuddddd  0.197                                  2.87
100/011/002  uuuudddddu  0.263                                  2.88
101/011/002  uuuudddddu  0.347                                  2.87
101/010/002  ududdduduu  0.507                                  2.90
100/010/001  uuudu       0.759                                  2.90
100/011/002  udduuduudd  1.093                                  2.88
200/010/001  uddudduudu  1.131                                  2.88
100/010/001  uddud       1.298                                  2.87
101/011/002  udduuduudd  1.376                                  2.87
101/010/002  uuddudduud  1.403                                  2.90
100/010/001  ududu       1.673                                  2.90
101/011/002  ududududud  1.681                                  2.90
200/010/001  ududududud  1.888                                  2.89

The order that is called the lowest from here on, polymorph S10
uuuuu in 100/010/001


Our DFT code, HSE06, polymorph S10, the lowest order, run in supercell 100/010/002
Crystal: 68 atoms, lattice volume = 940.308 Å³
Magnetization: 10.0000 μB (282.0000 up, 272.0000 down)
Absolute magnetization: 11.5685 μB (∫|ρ↑−ρ↓|, with the PAW one-centre terms)
E sigma→0 (E₀):  -92492.781892 eV

Our DFT code, HSE06, polymorph S10, a rival (ududdduduu in 100/010/002), run in supercell 100/010/002
Crystal: 68 atoms, lattice volume = 940.308 Å³
Magnetization: 0.0000 μB (277.0000 up, 277.0000 down)
Absolute magnetization: 11.5684 μB (∫|ρ↑−ρ↓|, with the PAW one-centre terms)
E sigma→0 (E₀):  -92492.781825 eV

That rival above the lowest order, polymorph S10. It is the closest among the orders that fit one supercell with the lowest, kept their moments before the hybrid and differ from it in the fitted pairs' alignments. The hybrid's difference is rounded to a hundredth of a meV
functional  meV a primitive cell
r²SCAN+U    0.153
HSE06       0.030

Classical Monte Carlo on the fitted couplings, without anisotropy, polymorph S10. The order parameter m is the root of the spins' share in their strongest wavevector, and the other columns are the largest cell's. χ is from the net moment's mean square with nothing subtracted, so in a cell with a net moment it grows with the cell
T (K)  m, 480 spins  m, 1200 spins  m, 4480 spins  C (k_B a spin)  χ (μB/T a spin)  net moment / saturation  wavevector
0.274  0.897         0.890          0.883          1.06            1.78e+03         0.883                    0 0 0
0.364  0.861         0.847          0.840          0.90            1.21e+03         0.840                    0 0 0
0.483  0.804         0.791          0.780          1.31            786              0.779                    0 0 0
0.641  0.721         0.701          0.681          1.34            452              0.681                    0 0 0
0.851  0.559         0.510          0.463          1.56            158              0.462                    0 0 0
1.13   0.274         0.201          0.125          1.07            3.92             0.079                    0.071 0 0.875
1.5    0.228         0.159          0.093          0.76            0.711            0.039                    0.071 0 0.875
1.99   0.211         0.143          0.081          0.67            0.285            0.028                    0.071 0.875 0.875

Peaks in that Monte Carlo, polymorph S10
spins  peak of m's variance (K)  maximum of smoothed C (K)  its height (k_B a spin)
480    0.95                      0.793                      1.34
1200   0.94                      0.851                      1.44
4480   0.91                      0.851                      1.46
peak of m's variance for 8 sets of couplings drawn from the fit's errors, each cooled through half as many temperatures, 480 spins (K): 0.95, 0.91, 0.92, 0.9, 0.97, 0.96, 0.98, 0.92
their standard deviation (K): 0.03
m at the lowest temperature (0.117 K), from the smallest cell to the largest: 0.957, 0.955, 0.952
the largest cell's strongest wavevector at the 29 temperatures below the peak: 0 0 0 at 29
its highest m there: 0.952

The lowest order after its own relaxation in r²SCAN+U+D4, polymorph S10
state         atoms  volume (Å³ an atom)  space group  E (eV)        gap (eV)  moments (μB)
lowest order  34     13.828               P-1          -46328.80777  2.865     V +0.79,+0.79,+0.79,+0.79,+0.79


Our DFT code, the lowest of the runs with spin–orbit coupling, polymorph S10. Fully relativistic potentials give this energy a zero of its own.
  R²SCAN+U gives a shell that isn't half full too little orbital moment, in an f shell by several times, so its orbital and total
  moments here are unreliable
Magnetization: |M| = 4.9981 μB,  M = (+0.0000, +4.9981, -0.0001) μB
E sigma→0 (E₀):  -46308.779747 eV
--- Hubbard shell moments (per corrected site; Tr N in electrons; μ in μ_B) ---
  shell 0 (V): Tr N=2.7734  μ_S=(-0.0001, +1.0158, -0.0001)  μ_L=(+0.0019, -0.0209, +0.0019)  μ=(+0.0018, +0.9949, +0.0018)
  shell 1 (V): Tr N=2.7757  μ_S=(-0.0001, +1.0202, -0.0000)  μ_L=(-0.0005, -0.0226, +0.0001)  μ=(-0.0005, +0.9976, +0.0001)
  shell 2 (V): Tr N=2.7757  μ_S=(-0.0001, +1.0203, -0.0000)  μ_L=(-0.0005, -0.0227, +0.0001)  μ=(-0.0005, +0.9976, +0.0001)
  shell 3 (V): Tr N=2.7733  μ_S=(-0.0001, +1.0158, -0.0001)  μ_L=(+0.0019, -0.0209, +0.0019)  μ=(+0.0018, +0.9949, +0.0018)
  shell 4 (V): Tr N=2.7820  μ_S=(+0.0000, +1.0435, +0.0000)  μ_L=(+0.0010, -0.0195, +0.0006)  μ=(+0.0010, +1.0241, +0.0006)

Our DFT code, high-frequency dielectric tensor by linear response in HSE06, polymorph S10, and the hybrid's share of exact exchange
  2.334    0.026    0.017
  0.026    2.318   -0.005
  0.017   -0.005    2.375
3 / trace = 3 / 7.028 = 0.427

On the structure relaxed in r2SCAN+EpsX+D4, polymorph S10 (34 atoms, P-1, 13.436 Å³ an atom). The gaps are between the points of a coarse k-mesh, and so are upper limits
method and order              E (eV)        gap (eV)  net moment (μB)  moments (μB)
r2SCAN+EpsX+D4, lowest order  -46315.38934  6.956     5.0              V +0.76,+0.76,+0.76,+0.76,+0.76
HSE06+D4, lowest order        -46249.42016  2.848     5.0              V +0.74,+0.74,+0.74,+0.74,+0.74

The lowest order's own cell after that relaxation, and its moments over 0.3 μB, polymorph S10
a =   5.0985  -0.0524  -0.0496  (Å; length 5.099)
b =  -1.8166   9.2663  -0.0878  (Å; length 9.443)
c =  -0.3328  -3.6350   9.7338  (Å; length 10.396)
element  fractional position   moment (μB)
V        0.5586 0.4979 0.7159  +0.76
V        0.2747 0.8664 0.2721  +0.76
V        0.7260 0.1341 0.7274  +0.76
V        0.4420 0.5025 0.2836  +0.76
V        0.5003 0.0002 0.9998  +0.76
